# More states and competing phases in DFT: CeCr2AgO8

DFT here is VASP in r²SCAN+rVV10.

CrAg2O4, as DFT relaxed it:
Pnma; a 9.952, b 6.915, c 5.439, α 90.0, β 90.0, γ 90.0
Cr 4c 0.683 0.750 0.015
Ag 4a 0.500 0.500 0.500
Ag 4c 0.866 0.750 0.501
O 4c 0.849 0.750 0.069
O 4c 0.649 0.750 0.719
O 8d 0.616 0.556 0.145
Cr has 4 O at 1.65–1.68 Å; Ag has 4 or 6 O at 2.26–2.57 Å.

The relaxation of CrAg2O4 on the coarser k-mesh, printed by the script:
step   energy/eV  volume/Å³  force/(eV/Å)  pressure/GPa  cycles
   1  -341.50732    387.502        0.2959        -2.349      10
   2  -341.58964    379.801        0.2925        -1.217      13
   3  -341.68466    374.455        0.1021         0.001      14
   4  -341.68841    374.318        0.0226         0.024      14

VASP's OSZICAR for CrAg2O4, on the final 4×4×3 k-mesh:
       N       E                     dE             d eps       ncg     rms          rms(c)
DAV:   1    -0.341726813141E+03   -0.34173E+03   -0.58495E+00 12064   0.163E+01    0.284E+00
DAV:   2    -0.341922744529E+03   -0.19593E+00   -0.57383E-01 12696   0.176E+01    0.475E+00
DAV:   3    -0.341695113095E+03    0.22763E+00   -0.20121E-01 12400   0.129E+01    0.121E+00
DAV:   4    -0.341691557042E+03    0.35561E-02   -0.39571E-02 12784   0.170E+00    0.519E-01
DAV:   5    -0.341690781219E+03    0.77582E-03   -0.81754E-03 13008   0.728E-01    0.196E-01
DAV:   6    -0.341690564708E+03    0.21651E-03   -0.12129E-03 12824   0.322E-01    0.122E-01
DAV:   7    -0.341690501999E+03    0.62708E-04   -0.15092E-03 10656   0.288E-01    0.511E-02
DAV:   8    -0.341690471840E+03    0.30159E-04   -0.30391E-04 11392   0.141E-01    0.304E-02
DAV:   9    -0.341690458823E+03    0.13017E-04   -0.66900E-05  8032   0.682E-02    0.128E-02
DAV:  10    -0.341690460082E+03   -0.12588E-05   -0.91539E-06  4528   0.399E-02
   1 F= -.34169046E+03 E0= -.34169046E+03  d E =-.140476E-11

Cr8O21, as DFT relaxed it:
P-1; a 5.382, b 6.498, c 11.749, α 75.8, β 88.8, γ 77.8
Cr 2i 0.700 0.670 0.108
Cr 2i 0.338 0.136 0.257
Cr 2i 0.844 0.147 0.069
Cr 2i 0.734 0.263 0.521
O 2i 0.378 0.958 0.397
O 2i 0.188 0.788 0.601
O 2i 0.261 0.378 0.264
O 2i 0.087 0.160 0.940
O 2i 0.685 0.620 0.245
O 2i 0.583 0.202 0.950
O 2i 0.608 0.097 0.189
O 2i 0.024 0.714 0.416
O 2i 0.793 0.449 0.061
O 2i 0.882 0.921 0.817
O 1h 0.500 0.500 0.500
Cr has 4 or 6 O at 1.56–1.98 Å, not counting any longer bonds.

The relaxation of Cr8O21 on the coarser k-mesh, printed by the script:
step   energy/eV  volume/Å³  force/(eV/Å)  pressure/GPa  cycles
   1  -306.13834    421.525        0.7379        -3.533      23
   2  -306.22671    413.236        0.7361        -3.265      12
   3  -306.34729     403.18        0.5325        -2.207      13
   4  -306.43825     390.05        0.1582         -0.42      13
   5  -306.43627    389.242        0.1342        -0.111      14
   6  -306.45042    388.701        0.0609         0.185      12
   7  -306.45092    389.032        0.0272             0      12

VASP's OSZICAR for Cr8O21, on the final 5×4×2 k-mesh:
       N       E                     dE             d eps       ncg     rms          rms(c)
DAV:   1     0.690304294675E+04    0.69030E+04   -0.11136E+05 15672   0.219E+03
DAV:   2     0.130885294864E+04   -0.55942E+04   -0.53462E+04 19520   0.121E+03
DAV:   3    -0.942783285515E+02   -0.14031E+04   -0.12899E+04 26064   0.742E+02
DAV:   4    -0.445013599039E+03   -0.35074E+03   -0.32363E+03 27544   0.464E+02
DAV:   5    -0.500805015089E+03   -0.55791E+02   -0.54254E+02 27248   0.227E+02
DAV:   6    -0.508711979465E+03   -0.79070E+01   -0.77406E+01 27128   0.617E+01    0.977E+01
DAV:   7    -0.304976811107E+03    0.20374E+03   -0.14538E+02 25160   0.184E+02    0.473E+01
DAV:   8    -0.308752724766E+03   -0.37759E+01   -0.95934E+01 26648   0.990E+01    0.457E+01
DAV:   9    -0.307057616685E+03    0.16951E+01   -0.11584E+01 25888   0.479E+01    0.404E+01
DAV:  10    -0.308949749403E+03   -0.18921E+01   -0.17636E+00 27240   0.215E+01    0.300E+01
DAV:  11    -0.307765985377E+03    0.11838E+01   -0.11964E+01 23608   0.932E+01    0.160E+01
DAV:  12    -0.306076859499E+03    0.16891E+01   -0.27333E+00 26328   0.363E+01    0.578E+00
DAV:  13    -0.306512084491E+03   -0.43522E+00   -0.75043E-01 26912   0.119E+01    0.376E+00
DAV:  14    -0.306473070402E+03    0.39014E-01   -0.10037E-01 25968   0.605E+00    0.172E+00
DAV:  15    -0.306480500957E+03   -0.74306E-02   -0.77930E-02 25968   0.659E+00    0.176E+00
DAV:  16    -0.306458086526E+03    0.22414E-01   -0.45554E-02 23736   0.452E+00    0.676E-01
DAV:  17    -0.306456873438E+03    0.12131E-02   -0.14769E-02 27104   0.122E+00    0.376E-01
DAV:  18    -0.306455319870E+03    0.15536E-02   -0.27992E-03 25976   0.894E-01    0.177E-01
DAV:  19    -0.306455084220E+03    0.23565E-03   -0.87664E-04 26000   0.437E-01    0.818E-02
DAV:  20    -0.306455041980E+03    0.42239E-04   -0.39466E-04 25016   0.289E-01    0.497E-02
DAV:  21    -0.306455038804E+03    0.31759E-05   -0.94175E-05 19824   0.155E-01    0.278E-02
DAV:  22    -0.306455037510E+03    0.12944E-05   -0.41202E-05 16224   0.859E-02
   1 F= -.30645504E+03 E0= -.30645504E+03  d E =-.104542E-15  mag=     5.9967

CrO3, as DFT relaxed it:
Ama2; a 5.681, b 8.273, c 4.669, α 90.0, β 90.0, γ 90.0
Cr 4b 0.250 0.103 0.493
O 4b 0.750 0.382 0.327
O 4b 0.750 0.223 0.862
O 4a 0.500 0.000 0.377
Cr has 4 O at 1.56–1.74 Å.

The relaxation of CrO3 on the coarser k-mesh, printed by the script:
step  energy/eV  volume/Å³  force/(eV/Å)  pressure/GPa  cycles
   1  -80.81726    115.092        0.6281        -2.723      11
   2  -80.82707    112.804         0.618        -2.332      11
   3  -80.84376    109.092        0.0304         0.205      11
   4  -80.84504    109.699        0.0151         0.049      11

VASP's OSZICAR for CrO3, on the final 6×6×4 k-mesh:
       N       E                     dE             d eps       ncg     rms          rms(c)
DAV:   1    -0.822634435217E+02   -0.82263E+02   -0.22171E+00  6232   0.629E+01    0.102E+01
DAV:   2    -0.861130769237E+02   -0.38496E+01   -0.61135E+00  7176   0.124E+02    0.244E+01
DAV:   3    -0.809607348892E+02    0.51523E+01   -0.32060E+00  7080   0.103E+02    0.168E+00
DAV:   4    -0.808685253587E+02    0.92210E-01   -0.67264E-01  6792   0.665E+00    0.148E+00
DAV:   5    -0.808477195693E+02    0.20806E-01   -0.20929E-02  7144   0.474E+00    0.501E-01
DAV:   6    -0.808458758461E+02    0.18437E-02   -0.75992E-03  7088   0.267E+00    0.234E-01
DAV:   7    -0.808458973444E+02   -0.21498E-04   -0.70952E-04  6328   0.432E-01    0.129E-01
DAV:   8    -0.808458462939E+02    0.51050E-04   -0.16262E-04  7168   0.290E-01    0.626E-02
DAV:   9    -0.808458371637E+02    0.91301E-05   -0.16980E-05  5664   0.868E-02    0.415E-02
DAV:  10    -0.808458255936E+02    0.11570E-04   -0.28036E-05  5760   0.147E-01    0.923E-03
DAV:  11    -0.808458251989E+02    0.39470E-06   -0.23628E-06  2856   0.291E-02
   1 F= -.80845825E+02 E0= -.80845825E+02  d E =-.101777E-18

Cr2O5, as DFT relaxed it:
Pmmn (origin choice 1); a 3.608, b 10.731, c 4.586, α 90.0, β 90.0, γ 90.0
Cr 4e 0.000 0.653 0.619
O 4e 0.500 0.680 0.515
O 4e 0.000 0.351 0.956
O 2b 0.500 0.000 0.525
Cr has 5 O at 1.55–1.89 Å, not counting any longer bonds.

The relaxation of Cr2O5 on the coarser k-mesh, printed by the script:
step   energy/eV  volume/Å³  force/(eV/Å)  pressure/GPa  cycles
   1  -149.45182     184.51        0.7921        -2.227      24
   2  -149.47003    180.824        0.7767        -1.661      11
   3  -149.49522    177.101        0.4916        -0.759      11
   4  -149.50703    178.418        0.0603        -0.096      14
   5  -149.50879    176.979        0.0235           0.1      11
   6  -149.50932    177.836        0.0245        -0.091      13
   7  -149.50937    177.601        0.0018          0.03      11

VASP's OSZICAR for Cr2O5, on the final 6×5×2 k-mesh:
       N       E                     dE             d eps       ncg     rms          rms(c)
DAV:   1     0.319824435476E+04    0.31982E+04   -0.57084E+04  8688   0.223E+03
DAV:   2     0.494646912479E+03   -0.27036E+04   -0.25962E+04 10374   0.118E+03
DAV:   3    -0.114007677248E+03   -0.60865E+03   -0.55937E+03 14016   0.641E+02
DAV:   4    -0.230341003647E+03   -0.11633E+03   -0.10977E+03 14616   0.316E+02
DAV:   5    -0.244952230889E+03   -0.14611E+02   -0.14166E+02 14504   0.103E+02
DAV:   6    -0.246822960250E+03   -0.18707E+01   -0.18110E+01 14512   0.351E+01    0.647E+01
DAV:   7    -0.150136579778E+03    0.96686E+02   -0.66987E+01 13768   0.173E+02    0.303E+01
DAV:   8    -0.150968433007E+03   -0.83185E+00   -0.35390E+01 14216   0.104E+02    0.290E+01
DAV:   9    -0.153303832249E+03   -0.23354E+01   -0.38873E+00 14806   0.247E+01    0.326E+01
DAV:  10    -0.152775964440E+03    0.52787E+00   -0.15592E+00 14568   0.185E+01    0.246E+01
DAV:  11    -0.152813276100E+03   -0.37312E-01   -0.58045E-01 14952   0.124E+01    0.217E+01
DAV:  12    -0.149818410573E+03    0.29949E+01   -0.18363E+00 13896   0.491E+01    0.842E+00
DAV:  13    -0.149746481432E+03    0.71929E-01   -0.38365E-01 13896   0.514E+00    0.806E+00
DAV:  14    -0.149727546091E+03    0.18935E-01   -0.21576E-02 14760   0.145E+00    0.758E+00
DAV:  15    -0.149562420275E+03    0.16513E+00   -0.17531E-01 14800   0.771E+00    0.426E+00
DAV:  16    -0.149512232372E+03    0.50188E-01   -0.17549E-01 14792   0.720E+00    0.265E+00
DAV:  17    -0.149506265720E+03    0.59667E-02   -0.57122E-02 14862   0.452E+00    0.183E+00
DAV:  18    -0.149509494651E+03   -0.32289E-02   -0.35388E-02 14514   0.210E+00    0.120E+00
DAV:  19    -0.149509925842E+03   -0.43119E-03   -0.70839E-03 14208   0.987E-01    0.886E-01
DAV:  20    -0.149509246188E+03    0.67965E-03   -0.68945E-03 14192   0.783E-01    0.392E-01
DAV:  21    -0.149509126247E+03    0.11994E-03   -0.18932E-03 14328   0.490E-01    0.165E-01
DAV:  22    -0.149509071044E+03    0.55203E-04   -0.68754E-04 13528   0.337E-01    0.121E-01
DAV:  23    -0.149509035896E+03    0.35148E-04   -0.18702E-04 13296   0.350E-01    0.256E-02
DAV:  24    -0.149509034897E+03    0.99924E-06   -0.22497E-05  9128   0.747E-02
   1 F= -.14950903E+03 E0= -.14950903E+03  d E =-.145922E-13  mag=     4.0000

Cr2AgO6, as DFT relaxed it:
P-1; a 5.639, b 6.103, c 7.500, α 70.1, β 86.7, γ 67.5
Cr 2i 0.566 0.754 0.638
Cr 2i 0.342 0.352 0.903
Ag 2i 0.041 0.934 0.284
O 2i 0.171 0.263 0.802
O 2i 0.639 0.181 0.908
O 2i 0.260 0.320 0.131
O 2i 0.299 0.001 0.467
O 2i 0.285 0.463 0.440
O 2i 0.305 0.658 0.775
Cr has 4 or 5 O at 1.56–1.91 Å, not counting any longer bonds; Ag has 6 O at 2.24–2.61 Å.

The relaxation of Cr2AgO6 on the coarser k-mesh, printed by the script:
step   energy/eV  volume/Å³  force/(eV/Å)  pressure/GPa  cycles
   1  -201.10468    233.548        0.5166        -2.803      20
   2   -201.1528    228.892        0.5005        -1.919      12
   3  -201.20371     225.47        0.2379        -0.778      14
   4  -201.22013    222.608        0.1668         0.501      14
   5  -201.22373    223.645         0.063         0.006      13
   6  -201.22438     223.77        0.0251        -0.007      13
   7  -201.22501    223.512        0.0262         0.076      13
   8    -201.223    223.343        0.0588         0.132      13
   9  -201.22503    223.583        0.0159         0.025      14

VASP's OSZICAR for Cr2AgO6, on the final 5×5×4 k-mesh:
       N       E                     dE             d eps       ncg     rms          rms(c)
DAV:   1     0.480319154197E+04    0.48032E+04   -0.85054E+04 24912   0.236E+03
DAV:   2     0.725882198702E+03   -0.40773E+04   -0.39342E+04 28768   0.124E+03
DAV:   3    -0.128676214857E+03   -0.85456E+03   -0.79439E+03 40044   0.665E+02
DAV:   4    -0.288305026793E+03   -0.15963E+03   -0.14428E+03 43232   0.335E+02
DAV:   5    -0.319317886247E+03   -0.31013E+02   -0.28674E+02 43248   0.131E+02
DAV:   6    -0.326129194725E+03   -0.68113E+01   -0.64975E+01 43240   0.692E+01    0.712E+01
DAV:   7    -0.201859507166E+03    0.12427E+03   -0.10603E+02 39048   0.171E+02    0.326E+01
DAV:   8    -0.200429381515E+03    0.14301E+01   -0.53738E+01 41280   0.696E+01    0.300E+01
DAV:   9    -0.201125147661E+03   -0.69577E+00   -0.66046E+00 41256   0.348E+01    0.247E+01
DAV:  10    -0.201259103791E+03   -0.13396E+00   -0.19722E+00 36880   0.325E+01    0.185E+01
DAV:  11    -0.201343583764E+03   -0.84480E-01   -0.31450E+00 40144   0.293E+01    0.558E+00
DAV:  12    -0.201334462142E+03    0.91216E-02   -0.63436E-01 41944   0.207E+01    0.358E+00
DAV:  13    -0.201227222990E+03    0.10724E+00   -0.38453E-01 36936   0.144E+01    0.149E+00
DAV:  14    -0.201230465261E+03   -0.32423E-02   -0.19024E-01 42872   0.521E+00    0.744E-01
DAV:  15    -0.201225837290E+03    0.46280E-02   -0.18158E-02 40176   0.198E+00    0.423E-01
DAV:  16    -0.201224919664E+03    0.91763E-03   -0.12170E-02 40904   0.193E+00    0.225E-01
DAV:  17    -0.201224870971E+03    0.48693E-04   -0.19748E-03 41168   0.565E-01    0.121E-01
DAV:  18    -0.201224770986E+03    0.99985E-04   -0.37729E-04 41792   0.441E-01    0.490E-02
DAV:  19    -0.201224758717E+03    0.12269E-04   -0.47340E-05 29304   0.124E-01    0.217E-02
DAV:  20    -0.201224761100E+03   -0.23836E-05   -0.21947E-05 22144   0.698E-02
   1 F= -.20122476E+03 E0= -.20122476E+03  d E =-.267915E-21  mag=     2.0007

CrO2, as DFT relaxed it:
P42/mnm; a 4.392, b 4.392, c 2.910, α 90.0, β 90.0, γ 90.0
Cr 2b 0.000 0.000 0.500
O 4f 0.197 0.197 0.000
Cr has 6 O at 1.88–1.90 Å.

The relaxation of CrO2 on the coarser k-mesh, printed by the script:
step  energy/eV  volume/Å³  force/(eV/Å)  pressure/GPa  cycles
   1  -69.54626     56.649        0.0017        -2.257      20
   2  -69.55044     56.131        0.0031         0.035      12

VASP's OSZICAR for CrO2, on the final 11×8×8 k-mesh:
       N       E                     dE             d eps       ncg     rms          rms(c)
DAV:   1     0.904352912943E+03    0.90435E+03   -0.31812E+04 21640   0.225E+03
DAV:   2    -0.629179931890E+01   -0.91064E+03   -0.84141E+03 22504   0.107E+03
DAV:   3    -0.107431330067E+03   -0.10114E+03   -0.96073E+02 28320   0.374E+02
DAV:   4    -0.111060517385E+03   -0.36292E+01   -0.35512E+01 27848   0.713E+01
DAV:   5    -0.111149607857E+03   -0.89090E-01   -0.88353E-01 25576   0.108E+01
DAV:   6    -0.111155191897E+03   -0.55840E-02   -0.55676E-02 27328   0.263E+00    0.362E+01
DAV:   7    -0.716274795049E+02    0.39528E+02   -0.22968E+01 24208   0.122E+02    0.193E+01
DAV:   8    -0.705630622158E+02    0.10644E+01   -0.16121E+01 28016   0.104E+02    0.190E+01
DAV:   9    -0.696190111544E+02    0.94405E+00   -0.35367E+00 27000   0.705E+01    0.138E+01
DAV:  10    -0.700093136666E+02   -0.39030E+00   -0.10343E+00 27680   0.368E+01    0.785E+00
DAV:  11    -0.695833265322E+02    0.42599E+00   -0.43814E-01 24944   0.271E+01    0.236E+00
DAV:  12    -0.695573762033E+02    0.25950E-01   -0.15287E-01 27456   0.104E+01    0.636E-01
DAV:  13    -0.695558526529E+02    0.15236E-02   -0.10151E-02 27152   0.179E+00    0.379E-01
DAV:  14    -0.695538251982E+02    0.20275E-02   -0.39629E-03 27240   0.230E+00    0.993E-02
DAV:  15    -0.695538684105E+02   -0.43212E-04   -0.52770E-04 26760   0.456E-01    0.352E-02
DAV:  16    -0.695538877072E+02   -0.19297E-04   -0.43954E-05 25816   0.129E-01    0.236E-02
DAV:  17    -0.695538859091E+02    0.17981E-05   -0.96656E-06 16488   0.999E-02
   1 F= -.69553886E+02 E0= -.69551331E+02  d E =-.510987E-02  mag=     3.9998

Further known sources of error: an incomplete relaxation.
